# HSE06 under pressure for F1-1: KRbV3AgO9

Its self-consistent runs, the preliminary ones and those for corrections included. Energies and band edges depend on the cutoff and k-points, and different programs and functionals share no zero. A gap that is reported also takes in k-points off these meshes
| Program | Functional | Cutoff (eV) | Cell | Å³/atom | k-points | Energy (eV) | Band edges on its mesh (eV) | Pressure (GPa) | Largest force (eV/Å) |
| --- | --- | --- | --- | --- | --- | --- | --- | --- | --- |
| Our DFT code | r2scan+rvv10 | 500 | Rb4K4Ag4V12O36 | 15.633 | 17 | −105180.61510 | 5.2506 7.4068 | −0.024 | 0.0018 |
| Our DFT code | r2scan+rvv10 | 500 | Rb4K4Ag4V12O36 | 15.790 | 17 | −105180.59513 | 5.1073 7.3107 | −0.481 | 0.0013 |
| Our DFT code | r2scan+rvv10 | 500 | Rb4K4Ag4V12O36 | 15.790 | 17 | −105180.59308 | 5.1343 7.2949 | −0.496 | 0.0012 |
| Our DFT code | r2scan+rvv10 | 500 | Rb4K4Ag4V12O36 | 15.790 | 17 | −105180.59666 | 5.0971 7.2915 | −0.428 | 0.0019 |
| Our DFT code | r2scan+rvv10 | 500 | Rb4K4Ag4V12O36 | 15.633 | 17 | −105180.59966 | 5.2186 7.3839 | −0.003 | 0.0012 |
| Our DFT code | r2scan+rvv10 | 500 | Rb4K4Ag4V12O36 | 15.324 | 17 | −105180.56445 | 5.5323 7.6302 | 0.919 | 0.0016 |
| Our DFT code | r2scan+rvv10 | 500 | Rb4K4Ag4V12O36 | 15.949 | 17 | −105180.56073 | 4.9709 7.1908 | −0.876 | 0.0015 |
| Our DFT code | hse06 | 500 | Rb4K4Ag4V12O36 | 15.633 | 4 | −104999.78382 | 4.5537 7.8987 |  |  |
| Our DFT code | r2scan+rvv10 | 500 | Rb4K4Ag4V12O36 | 15.324 | 6 | −105180.56437 | 5.5275 7.6303 |  |  |
| Our DFT code | r2scan+rvv10 | 500 | Rb4K4Ag4V12O36 | 15.633 | 6 | −105180.61513 | 5.2454 7.4068 |  |  |
| Our DFT code | r2scan+rvv10 | 500 | Rb4K4Ag4V12O36 | 15.949 | 6 | −105180.56072 | 4.9667 7.1908 |  |  |
| Our DFT code | hse06 | 500 | Rb4K4Ag4V12O36 | 15.324 | 4 | −104999.46158 | 4.8371 8.1189 |  |  |
| Our DFT code | hse06 | 500 | Rb4K4Ag4V12O36 | 15.633 | 4 | −104999.80542 | 4.5383 7.8985 |  |  |
| Our DFT code | hse06 | 500 | Rb4K4Ag4V12O36 | 15.949 | 4 | −105000.04272 | 4.2458 7.6855 |  |  |
